# Searches of neighbouring compositions: CeCr2AgO8

DFT here is VASP in r²SCAN+rVV10. “The potential” is a learned interatomic potential.

CeCr3Ag2O12, as DFT relaxed it:
P-1; a 6.744, b 7.137, c 9.853, α 68.9, β 82.2, γ 89.6
Ce 2i 0.413 0.217 0.326
Cr 2i 0.428 0.709 0.339
Cr 2i 0.252 0.626 0.004
Cr 2i 0.081 0.037 0.665
Ag 2i 0.246 0.123 0.998
Ag 2i 0.078 0.536 0.669
O 2i 0.654 0.690 0.268
O 2i 0.711 0.340 0.177
O 2i 0.021 0.643 0.067
O 2i 0.932 0.997 0.164
O 2i 0.071 0.140 0.349
O 2i 0.321 0.394 0.099
O 2i 0.614 0.201 0.975
O 2i 0.365 0.944 0.253
O 2i 0.316 0.013 0.583
O 2i 0.412 0.676 0.515
O 2i 0.714 0.473 0.675
O 2i 0.987 0.739 0.420
Ce has 8 O at 2.29–2.48 Å; Cr has 4 O at 1.61–1.72 Å; Ag has 8 O at 2.41–2.61 Å.

The relaxation of CeCr3Ag2O12 on the coarser k-mesh, printed by the script:
step   energy/eV  volume/Å³  force/(eV/Å)  pressure/GPa  cycles
   1   -441.2298    446.527        0.8163        -1.563       5
   2   -441.2298    446.527        0.8182        -1.581      14
   3  -441.27085    437.641        0.8242         0.004      13
   4  -441.40319    437.565        0.1446         0.096      17
   5  -441.41292    438.702        0.1329         0.091      14
   6  -441.42143    438.708        0.0449         0.014      13
   7  -441.42101    438.677        0.0382        -0.268      16
   8  -441.42157    437.972        0.0157        -0.031      15

VASP's OSZICAR for CeCr3Ag2O12, on the final 4×4×3 k-mesh:
       N       E                     dE             d eps       ncg     rms          rms(c)
DAV:   1    -0.476949942216E+03   -0.47695E+03   -0.66034E+01 18918   0.381E+01    0.153E+02
DAV:   2    -0.599898857717E+03   -0.12295E+03   -0.25127E+03 15606   0.580E+02    0.733E+01
DAV:   3    -0.556455050304E+03    0.43444E+02   -0.42277E+02 19962   0.164E+02    0.297E+02
DAV:   4    -0.552366264961E+03    0.40888E+01   -0.44249E+01 20961   0.474E+01    0.162E+02
DAV:   5    -0.523969962555E+03    0.28396E+02   -0.76224E+00 19899   0.422E+01    0.127E+02
DAV:   6    -0.493184767885E+03    0.30785E+02   -0.14922E+01 20124   0.346E+01    0.630E+01
DAV:   7    -0.468172190662E+03    0.25013E+02   -0.15062E+01 19935   0.247E+01    0.273E+01
DAV:   8    -0.457211229628E+03    0.10961E+02   -0.65341E+00 21015   0.191E+01    0.459E+01
DAV:   9    -0.453371092076E+03    0.38401E+01   -0.18787E+00 20943   0.851E+00    0.440E+01
DAV:  10    -0.449985350294E+03    0.33857E+01   -0.10715E+00 20736   0.537E+00    0.386E+01
DAV:  11    -0.446260497039E+03    0.37249E+01   -0.14208E+00 19728   0.808E+00    0.314E+01
DAV:  12    -0.445616797391E+03    0.64370E+00   -0.69303E-01 20547   0.496E+00    0.252E+01
DAV:  13    -0.445215892472E+03    0.40090E+00   -0.11405E-01 20583   0.264E+00    0.236E+01
DAV:  14    -0.442427210509E+03    0.27887E+01   -0.12670E+00 19566   0.876E+00    0.126E+01
DAV:  15    -0.441722580909E+03    0.70463E+00   -0.94263E-01 19044   0.608E+00    0.478E+00
DAV:  16    -0.441964889387E+03   -0.24231E+00   -0.35778E-01 18657   0.440E+00    0.533E+00
DAV:  17    -0.442236115434E+03   -0.27123E+00   -0.68506E-02 18882   0.180E+00    0.503E+00
DAV:  18    -0.441516107174E+03    0.72001E+00   -0.30573E-01 17001   0.613E+00    0.583E+00
DAV:  19    -0.441493717842E+03    0.22389E-01   -0.31844E-01 20790   0.221E+00    0.131E+01
DAV:  20    -0.441523952310E+03   -0.30234E-01   -0.56883E-02 17595   0.211E+00    0.125E+01
DAV:  21    -0.441480676510E+03    0.43276E-01   -0.29316E-02 19989   0.178E+00    0.107E+01
DAV:  22    -0.441640985292E+03   -0.16031E+00   -0.36804E-01 18504   0.496E+00    0.150E+01
DAV:  23    -0.441657362534E+03   -0.16377E-01   -0.14346E-01 20718   0.169E+00    0.190E+01
DAV:  24    -0.441582624450E+03    0.74738E-01   -0.19095E-02 18171   0.885E-01    0.185E+01
DAV:  25    -0.441516049132E+03    0.66575E-01   -0.15557E-02 18873   0.705E-01    0.166E+01
DAV:  26    -0.441440274153E+03    0.75775E-01   -0.37954E-02 17127   0.129E+00    0.134E+01
DAV:  27    -0.441433971652E+03    0.63025E-02   -0.80928E-02 18252   0.190E+00    0.819E+00
DAV:  28    -0.441437828316E+03   -0.38567E-02   -0.28581E-02 19530   0.924E-01    0.598E+00
DAV:  29    -0.441439660797E+03   -0.18325E-02   -0.27780E-03 18720   0.315E-01    0.551E+00
DAV:  30    -0.441435068338E+03    0.45925E-02   -0.70178E-04 15021   0.287E-01    0.541E+00
DAV:  31    -0.441440412039E+03   -0.53437E-02   -0.30933E-03 18639   0.534E-01    0.287E+00
DAV:  32    -0.441429913298E+03    0.10499E-01   -0.25940E-03 17622   0.491E-01    0.258E+00
DAV:  33    -0.441423544625E+03    0.63687E-02   -0.33081E-03 16911   0.421E-01    0.273E+00
DAV:  34    -0.441428587259E+03   -0.50426E-02   -0.21153E-03 14895   0.411E-01    0.197E+00
DAV:  35    -0.441424836330E+03    0.37509E-02   -0.20812E-03 18765   0.379E-01    0.108E+00
DAV:  36    -0.441423264742E+03    0.15716E-02   -0.98641E-04 17478   0.245E-01    0.805E-01
DAV:  37    -0.441424076486E+03   -0.81174E-03   -0.54494E-04 15453   0.159E-01    0.923E-01
DAV:  38    -0.441422276705E+03    0.17998E-02   -0.43039E-04 13761   0.212E-01    0.773E-01
DAV:  39    -0.441421685010E+03    0.59170E-03   -0.66221E-04 18882   0.138E-01    0.549E-01
DAV:  40    -0.441421632423E+03    0.52587E-04   -0.16491E-04 17433   0.926E-02    0.369E-01
DAV:  41    -0.441421584262E+03    0.48160E-04   -0.49238E-04 13338   0.181E-01    0.300E-01
DAV:  42    -0.441421477679E+03    0.10658E-03   -0.15659E-04 12861   0.127E-01    0.227E-01
DAV:  43    -0.441421481244E+03   -0.35650E-05   -0.41145E-05 11169   0.377E-02
   1 F= -.44142148E+03 E0= -.44142148E+03  d E =-.943358E-57

Cr2AgO6, as DFT relaxed it:
P-1; a 5.639, b 6.103, c 7.500, α 70.1, β 86.7, γ 67.5
Cr 2i 0.566 0.754 0.638
Cr 2i 0.342 0.352 0.903
Ag 2i 0.041 0.934 0.284
O 2i 0.171 0.263 0.802
O 2i 0.639 0.181 0.908
O 2i 0.260 0.320 0.131
O 2i 0.299 0.001 0.467
O 2i 0.285 0.463 0.440
O 2i 0.305 0.658 0.775
Cr has 4 or 5 O at 1.56–1.91 Å, not counting any longer bonds; Ag has 6 O at 2.24–2.61 Å.

The relaxation of Cr2AgO6 on the coarser k-mesh, printed by the script:
step   energy/eV  volume/Å³  force/(eV/Å)  pressure/GPa  cycles
   1  -201.10468    233.548        0.5166        -2.803      20
   2   -201.1528    228.892        0.5005        -1.919      12
   3  -201.20371     225.47        0.2379        -0.778      14
   4  -201.22013    222.608        0.1668         0.501      14
   5  -201.22373    223.645         0.063         0.006      13
   6  -201.22438     223.77        0.0251        -0.007      13
   7  -201.22501    223.512        0.0262         0.076      13
   8    -201.223    223.343        0.0588         0.132      13
   9  -201.22503    223.583        0.0159         0.025      14

VASP's OSZICAR for Cr2AgO6, on the final 5×5×4 k-mesh:
       N       E                     dE             d eps       ncg     rms          rms(c)
DAV:   1     0.480319154197E+04    0.48032E+04   -0.85054E+04 24912   0.236E+03
DAV:   2     0.725882198702E+03   -0.40773E+04   -0.39342E+04 28768   0.124E+03
DAV:   3    -0.128676214857E+03   -0.85456E+03   -0.79439E+03 40044   0.665E+02
DAV:   4    -0.288305026793E+03   -0.15963E+03   -0.14428E+03 43232   0.335E+02
DAV:   5    -0.319317886247E+03   -0.31013E+02   -0.28674E+02 43248   0.131E+02
DAV:   6    -0.326129194725E+03   -0.68113E+01   -0.64975E+01 43240   0.692E+01    0.712E+01
DAV:   7    -0.201859507166E+03    0.12427E+03   -0.10603E+02 39048   0.171E+02    0.326E+01
DAV:   8    -0.200429381515E+03    0.14301E+01   -0.53738E+01 41280   0.696E+01    0.300E+01
DAV:   9    -0.201125147661E+03   -0.69577E+00   -0.66046E+00 41256   0.348E+01    0.247E+01
DAV:  10    -0.201259103791E+03   -0.13396E+00   -0.19722E+00 36880   0.325E+01    0.185E+01
DAV:  11    -0.201343583764E+03   -0.84480E-01   -0.31450E+00 40144   0.293E+01    0.558E+00
DAV:  12    -0.201334462142E+03    0.91216E-02   -0.63436E-01 41944   0.207E+01    0.358E+00
DAV:  13    -0.201227222990E+03    0.10724E+00   -0.38453E-01 36936   0.144E+01    0.149E+00
DAV:  14    -0.201230465261E+03   -0.32423E-02   -0.19024E-01 42872   0.521E+00    0.744E-01
DAV:  15    -0.201225837290E+03    0.46280E-02   -0.18158E-02 40176   0.198E+00    0.423E-01
DAV:  16    -0.201224919664E+03    0.91763E-03   -0.12170E-02 40904   0.193E+00    0.225E-01
DAV:  17    -0.201224870971E+03    0.48693E-04   -0.19748E-03 41168   0.565E-01    0.121E-01
DAV:  18    -0.201224770986E+03    0.99985E-04   -0.37729E-04 41792   0.441E-01    0.490E-02
DAV:  19    -0.201224758717E+03    0.12269E-04   -0.47340E-05 29304   0.124E-01    0.217E-02
DAV:  20    -0.201224761100E+03   -0.23836E-05   -0.21947E-05 22144   0.698E-02
   1 F= -.20122476E+03 E0= -.20122476E+03  d E =-.267915E-21  mag=     2.0007

CrO2, as DFT relaxed it:
P42/mnm; a 4.392, b 4.392, c 2.910, α 90.0, β 90.0, γ 90.0
Cr 2b 0.000 0.000 0.500
O 4f 0.197 0.197 0.000
Cr has 6 O at 1.88–1.90 Å.

The relaxation of CrO2 on the coarser k-mesh, printed by the script:
step  energy/eV  volume/Å³  force/(eV/Å)  pressure/GPa  cycles
   1  -69.54626     56.649        0.0017        -2.257      20
   2  -69.55044     56.131        0.0031         0.035      12

VASP's OSZICAR for CrO2, on the final 11×8×8 k-mesh:
       N       E                     dE             d eps       ncg     rms          rms(c)
DAV:   1     0.904352912943E+03    0.90435E+03   -0.31812E+04 21640   0.225E+03
DAV:   2    -0.629179931890E+01   -0.91064E+03   -0.84141E+03 22504   0.107E+03
DAV:   3    -0.107431330067E+03   -0.10114E+03   -0.96073E+02 28320   0.374E+02
DAV:   4    -0.111060517385E+03   -0.36292E+01   -0.35512E+01 27848   0.713E+01
DAV:   5    -0.111149607857E+03   -0.89090E-01   -0.88353E-01 25576   0.108E+01
DAV:   6    -0.111155191897E+03   -0.55840E-02   -0.55676E-02 27328   0.263E+00    0.362E+01
DAV:   7    -0.716274795049E+02    0.39528E+02   -0.22968E+01 24208   0.122E+02    0.193E+01
DAV:   8    -0.705630622158E+02    0.10644E+01   -0.16121E+01 28016   0.104E+02    0.190E+01
DAV:   9    -0.696190111544E+02    0.94405E+00   -0.35367E+00 27000   0.705E+01    0.138E+01
DAV:  10    -0.700093136666E+02   -0.39030E+00   -0.10343E+00 27680   0.368E+01    0.785E+00
DAV:  11    -0.695833265322E+02    0.42599E+00   -0.43814E-01 24944   0.271E+01    0.236E+00
DAV:  12    -0.695573762033E+02    0.25950E-01   -0.15287E-01 27456   0.104E+01    0.636E-01
DAV:  13    -0.695558526529E+02    0.15236E-02   -0.10151E-02 27152   0.179E+00    0.379E-01
DAV:  14    -0.695538251982E+02    0.20275E-02   -0.39629E-03 27240   0.230E+00    0.993E-02
DAV:  15    -0.695538684105E+02   -0.43212E-04   -0.52770E-04 26760   0.456E-01    0.352E-02
DAV:  16    -0.695538877072E+02   -0.19297E-04   -0.43954E-05 25816   0.129E-01    0.236E-02
DAV:  17    -0.695538859091E+02    0.17981E-05   -0.96656E-06 16488   0.999E-02
   1 F= -.69553886E+02 E0= -.69551331E+02  d E =-.510987E-02  mag=     3.9998

O, as DFT relaxed it:
C2/m; a 5.628, b 3.272, c 4.215, α 90.0, β 121.6, γ 90.0
O 4i 0.521 0.500 0.156
O–O contacts of 1.21 Å.

The relaxation of O on the coarser k-mesh, printed by the script:
step  energy/eV  volume/Å³  force/(eV/Å)  pressure/GPa  cycles
   1    -11.602     37.096        1.6861          -3.3      19
   2   -11.6032     36.359        1.6812        -3.323      12
   3   -11.6108     32.084        1.4125         -2.62      13
   4  -11.61164     31.813        1.3278         3.004      12
   5  -11.62405     36.474        0.3525        -0.935      14
   6  -11.62739     34.811        0.1658        -0.515      12
   7  -11.62689     31.366        0.0635          0.44      13
   8  -11.63092     33.064        0.2554        -0.515      13
   9  -11.63252     32.194          0.31        -0.506      11
  10  -11.63317      32.34        0.2846         0.635      12
  11  -11.63546     32.888        0.1296        -0.302      12
  12  -11.63578     32.996        0.1049        -0.259      11
  13  -11.63597     33.188        0.0408        -0.013      12
  14  -11.63599     33.132        0.0681        -0.212      12
  15  -11.63602     33.067        0.0033        -0.077      12

VASP's OSZICAR for O, on the final 13×12×9 k-mesh:
       N       E                     dE             d eps       ncg     rms          rms(c)
DAV:   1     0.924235187546E+02    0.92424E+02   -0.59968E+03 53452   0.733E+02
DAV:   2    -0.907791549631E+01   -0.10150E+03   -0.86574E+02 66642   0.289E+02
DAV:   3    -0.157691580353E+02   -0.66912E+01   -0.65895E+01 77135   0.691E+01
DAV:   4    -0.158821616989E+02   -0.11300E+00   -0.11291E+00 70098   0.115E+01
DAV:   5    -0.158847937027E+02   -0.26320E-02   -0.26316E-02 74327   0.192E+00
DAV:   6    -0.158848735420E+02   -0.79839E-04   -0.79832E-04 71868   0.349E-01    0.607E+00
DAV:   7    -0.115517171239E+02    0.43332E+01   -0.76151E-01 62070   0.124E+01    0.411E+00
DAV:   8    -0.116418191329E+02   -0.90102E-01   -0.29687E-01 72993   0.553E+00    0.193E+00
DAV:   9    -0.116138669820E+02    0.27952E-01   -0.87754E-02 82262   0.281E+00    0.983E-01
DAV:  10    -0.116348087841E+02   -0.20942E-01   -0.29323E-02 63256   0.196E+00    0.320E-01
DAV:  11    -0.116356508221E+02   -0.84204E-03   -0.21245E-03 70067   0.524E-01    0.127E-01
DAV:  12    -0.116357506184E+02   -0.99796E-04   -0.32597E-04 62289   0.226E-01    0.687E-02
DAV:  13    -0.116358714025E+02   -0.12078E-03   -0.10593E-04 60684   0.107E-01    0.123E-02
DAV:  14    -0.116358758479E+02   -0.44454E-05   -0.63748E-06 76452   0.201E-02    0.783E-03
DAV:  15    -0.116358775286E+02   -0.16807E-05   -0.58867E-06 61994   0.245E-02    0.395E-03
DAV:  16    -0.116358774535E+02    0.75158E-07   -0.82432E-07 63200   0.829E-03
   1 F= -.11635877E+02 E0= -.11635877E+02  d E =-.857000E-19  mag=     2.0000

The lowest of them:
P-1; a 4.919, b 7.386, c 11.554, α 88.2, β 84.1, γ 85.2
Ce 2i 0.840 0.206 0.194
Ce 2i 0.629 0.789 0.316
Cr 2i 0.186 0.369 0.383
Cr 2i 0.299 0.624 0.116
Cr 1d 0.500 0.000 0.000
Cr 1b 0.000 0.000 0.500
O 2i 0.651 0.243 0.007
O 2i 0.598 0.550 0.162
O 2i 0.339 0.248 0.275
O 2i 0.126 0.456 0.095
O 2i 0.360 0.535 0.407
O 2i 0.886 0.445 0.339
O 2i 0.860 0.051 0.345
O 2i 0.198 0.085 0.070
O 2i 0.146 0.750 0.222
O 2i 0.648 0.964 0.153
O 2i 0.143 0.241 0.507
O 2i 0.663 0.095 0.583
Ce has 7 O at 1.92–2.66 Å; Cr has 4 or 6 O at 1.60–2.00 Å, not counting any longer bonds.

The lowest of them:
P4/nnc (origin choice 1); a 6.177, b 6.177, c 8.873, α 90.0, β 90.0, γ 90.0
Ce 2b 0.500 0.500 0.000
Cr 4d 0.500 0.000 0.750
O 16k 0.410 0.801 0.143
Ce has 8 O at 2.32 Å; Cr has 4 O at 1.65 Å.

The lowest of them:
Pca21; a 5.376, b 9.662, c 5.250, α 90.0, β 90.0, γ 90.0
Ce 4a 0.511 0.640 0.727
Cr 4a 0.089 0.890 0.642
O 4a 0.906 0.018 0.794
O 4a 0.821 0.221 0.433
O 4a 0.354 0.236 0.560
O 4a 0.770 0.498 0.973
Ce has 8 O at 2.24–2.48 Å; Cr has 6 O at 1.77–2.08 Å.

The lowest of them:
P1; a 5.627, b 6.882, c 8.588, α 92.4, β 91.4, γ 97.5
Ce 0.011 0.993 0.008
Ce 0.489 0.511 0.486
Cr 0.533 0.019 0.312
Cr 0.966 0.477 0.197
Cr 0.537 0.936 0.794
Cr 0.960 0.556 0.688
Ag 0.052 0.055 0.535
O 0.476 0.158 0.469
O 0.171 0.415 0.321
O 0.448 0.766 0.654
O 0.697 0.425 0.705
O 0.822 0.046 0.274
O 0.032 0.706 0.158
O 0.327 0.078 0.820
O 0.036 0.698 0.841
O 0.449 0.788 0.348
O 0.697 0.446 0.277
O 0.803 0.056 0.759
O 0.163 0.408 0.640
O 0.372 0.078 0.165
O 0.961 0.338 0.037
O 0.591 0.837 0.959
O 0.901 0.687 0.537
Ce has 8 O at 2.23–2.58 Å; Cr has 4 O at 1.62–1.68 Å; Ag has 6 O at 2.41–2.85 Å.

The lowest states of the two searches for CeCr3Ag3O12, in the potential:
group  atoms  Å³/atom  meV/atom
P1        38    13.55       0.0
P1        38    13.47       1.5
P1        38    13.43       1.9
P1        38    13.44       1.9
P1        38    13.55       1.9
P1        38    14.22       2.1
P1        38    13.34       2.3
P1        38    14.04       4.0
P1        38    14.53       4.8
P1        38    14.52       5.9
P1        38    14.36       6.4
P21       38    14.39      10.6

The lowest of them:
P1; a 7.055, b 9.171, c 9.673, α 110.5, β 103.1, γ 108.3
Ce 0.281 0.655 0.179
Ce 0.852 0.856 0.158
Cr 0.297 0.091 0.473
Cr 0.370 0.557 0.847
Cr 0.692 0.457 0.178
Cr 0.715 0.919 0.494
Cr 0.037 0.211 0.136
Cr 0.953 0.742 0.835
Ag 0.308 0.809 0.641
Ag 0.449 0.035 0.113
Ag 0.761 0.329 0.825
Ag 0.894 0.316 0.487
Ag 0.175 0.148 0.815
Ag 0.502 0.498 0.494
O 0.048 0.726 0.004
O 0.503 0.268 0.044
O 0.500 0.215 0.452
O 0.094 0.143 0.439
O 0.901 0.509 0.124
O 0.271 0.541 0.669
O 0.152 0.080 0.140
O 0.465 0.758 0.999
O 0.491 0.767 0.482
O 0.906 0.859 0.506
O 0.780 0.821 0.866
O 0.212 0.417 0.261
O 0.632 0.925 0.318
O 0.564 0.498 0.861
O 0.601 0.610 0.188
O 0.182 0.440 0.891
O 0.376 0.106 0.653
O 0.763 0.461 0.351
O 0.799 0.111 0.639
O 0.824 0.133 0.181
O 0.834 0.551 0.680
O 0.953 0.192 0.958
O 0.194 0.883 0.329
O 0.152 0.875 0.813
Ce has 9 O at 2.41–2.70 Å; Cr has 4 O at 1.61–1.71 Å; Ag has 4 to 7 O at 2.21–2.78 Å.

The lowest states of the two searches for CeCr3Ag2O12, in the potential:
group  atoms  Å³/atom  meV/atom
P-1       36    12.40       0.0
P-1       36    12.40       0.0
P-1       36    12.36       2.5
P-1       36    12.35       2.5
P-1       36    14.01       2.9
C2        36    13.83       5.5
C2        36    13.83       5.5
C2        36    13.83       5.5
Imma      36    13.83       5.6
Imma      36    13.83       5.6
P-1       36    12.43       5.7
P-1       36    13.60       8.7

The lowest of them:
P-1; a 6.825, b 7.135, c 9.935, α 110.9, β 98.2, γ 90.2
Ce 2i 0.418 0.458 0.671
Cr 2i 0.430 0.951 0.658
Cr 2i 0.257 0.373 0.995
Cr 2i 0.082 0.306 0.338
Ag 2i 0.246 0.875 0.999
Ag 2i 0.075 0.792 0.329
O 2i 0.655 0.037 0.727
O 2i 0.697 0.480 0.822
O 2i 0.027 0.293 0.938
O 2i 0.923 0.830 0.832
O 2i 0.075 0.510 0.652
O 2i 0.319 0.508 0.898
O 2i 0.612 0.822 0.028
O 2i 0.370 0.798 0.744
O 2i 0.318 0.414 0.424
O 2i 0.413 0.808 0.483
O 2i 0.708 0.851 0.329
O 2i 0.985 0.838 0.581
Ce has 8 O at 2.22–2.47 Å; Cr has 4 O at 1.61–1.75 Å; Ag has 8 O at 2.44–2.66 Å.

The lowest of them:
P-1; a 5.271, b 5.398, c 7.847, α 90.2, β 104.4, γ 90.5
Ce 2i 0.434 0.243 0.824
Ce 2i 0.945 0.754 0.822
Cr 2i 0.742 0.327 0.501
O 2i 0.791 0.096 0.331
O 2i 0.703 0.101 0.653
O 2i 0.748 0.980 0.994
O 2i 0.423 0.433 0.352
O 2i 0.081 0.431 0.645
O 2i 0.750 0.481 0.001
Ce has 8 O at 2.20–2.47 Å; Cr has 6 O at 1.76–2.10 Å.

The lowest of them:
P21/c; a 6.971, b 6.118, c 9.686, α 90.0, β 119.1, γ 90.0
Ce 4e 0.677 0.623 0.400
Cr 4e 0.162 0.633 0.836
O 4e 0.965 0.654 0.876
O 4e 0.708 0.904 0.592
O 4e 0.058 0.614 0.639
O 4e 0.328 0.853 0.914
O 4e 0.512 0.881 0.254
Ce has 8 O at 2.06–2.54 Å; Cr has 4 O at 1.60–1.69 Å.

The lowest states of the two searches for Cr3AgO8, in the potential:
group  atoms  Å³/atom  meV/atom
C2/m      12    13.20       0.0
C2/m      12    13.19       0.0
C2/c      24    13.48       6.0
C2/c      24    13.48       6.0
P-1       36    13.49       7.1
P-1       36    13.49       7.1
P-1       36    13.32       7.4
P-1       36    13.32       7.4
P21/c     24    13.36       9.1
P21/c     24    13.36       9.1
P-1       24    13.01      14.6
P-1       24    13.19      17.5

The lowest of them:
C2/m; a 8.461, b 5.492, c 6.816, α 90.0, β 90.0, γ 90.0
Cr 4i 0.639 0.000 0.276
Cr 2c 0.000 0.000 0.500
Ag 2a 0.000 0.000 0.000
O 4i 0.773 0.000 0.451
O 8j 0.527 0.747 0.295
O 4i 0.278 0.000 0.935
Cr has 4 or 6 O at 1.60–1.96 Å, not counting any longer bonds; Ag has 6 O at 2.39–2.44 Å.

The lowest states of the two searches for Cr2AgO6, in the potential:
group  atoms  Å³/atom  meV/atom
P-1       18    12.97       0.0
P-1       18    12.97       0.0
P-1       18    13.59       6.6
P-1       18    13.79       7.7
P-1       18    13.18       9.7
P-1       18    13.18       9.7
P1        18    13.49      11.0
P1        18    13.00      14.8
P-1       18    13.69      15.6
P-1       18    13.69      15.6
P-1       18    13.10      17.9
P-1       18    13.58      18.9

The lowest of them:
P-1; a 5.622, b 6.282, c 7.567, α 68.9, β 87.3, γ 70.1
Cr 2i 0.563 0.760 0.636
Cr 2i 0.338 0.350 0.906
Ag 2i 0.026 0.971 0.265
O 2i 0.153 0.272 0.806
O 2i 0.627 0.187 0.905
O 2i 0.258 0.309 0.134
O 2i 0.296 0.998 0.473
O 2i 0.299 0.443 0.444
O 2i 0.310 0.647 0.780
Cr has 4 or 5 O at 1.56–1.93 Å, not counting any longer bonds; Ag has 6 O at 2.30–2.73 Å.
